# HSE06 under pressure for S5: FrMnCl3

Its self-consistent runs, the preliminary ones and those for corrections included. Energies and band edges depend on the cutoff and k-points, and different programs and functionals share no zero. A gap that is reported also takes in k-points off these meshes
| Program | Functional | Cutoff (eV) | Cell | Å³/atom | k-points | Energy (eV) | Band edges on its mesh (eV) | Pressure (GPa) | Largest force (eV/Å) |
| --- | --- | --- | --- | --- | --- | --- | --- | --- | --- |
| Our DFT code | r2scan+rvv10 (spin) | 500 | Fr4Mn4Cl12 | 28.627 | 38 | −87529.08137 | 4.7801 8.2850 | −0.227 | 0.0020 |
| Our DFT code | r2scan+rvv10 (spin) | 500 | Fr4Mn4Cl12 | 28.914 | 38 | −87529.07243 | 4.6776 8.1871 | −0.397 | 0.0002 |
| Our DFT code | r2scan+rvv10 (spin) | 500 | Fr4Mn4Cl12 | 28.914 | 38 | −87529.06538 | 4.6756 8.1990 | −0.419 | 0.0002 |
| Our DFT code | r2scan+rvv10 (spin) | 500 | Fr4Mn4Cl12 | 28.914 | 38 | −87529.06492 | 4.6747 8.1996 | −0.419 | 0.0002 |
| Our DFT code | r2scan+rvv10 (spin) | 500 | Fr4Mn4Cl12 | 28.627 | 38 | −87529.08573 | 4.7937 8.2656 | −0.192 | 0.0021 |
| Our DFT code | r2scan+rvv10 (spin) | 500 | Fr4Mn4Cl12 | 28.627 | 38 | −87529.07848 | 4.7885 8.2852 | −0.223 | 0.0018 |
| Our DFT code | r2scan+rvv10 (spin) | 500 | Fr4Mn4Cl12 | 28.627 | 38 | −87529.07890 | 4.7865 8.2851 | −0.224 | 0.0002 |
| Our DFT code | r2scan+rvv10 (spin) | 500 | Fr4Mn4Cl12 | 28.060 | 38 | −87529.08146 | 5.0054 8.4714 | 0.177 | 0.0002 |
| Our DFT code | r2scan+rvv10 (spin) | 500 | Fr4Mn4Cl12 | 29.205 | 38 | −87529.05377 | 4.5613 8.1034 | −0.585 | 0.0017 |
| Our DFT code | r2scan+rvv10 (spin) | 500 | Fr4Mn4Cl12 | 28.060 | 38 | −87529.08151 | 5.0049 8.4714 | 0.177 | 0.0002 |
| Our DFT code | r2scan+rvv10 (spin) | 500 | Fr4Mn4Cl12 | 29.205 | 38 | −87529.05375 | 4.5617 8.1035 | −0.585 | 0.0017 |
| Our DFT code | hse06 (spin) | 500 | Fr4Mn4Cl12 | 28.627 | 7 | −87457.39802 | 3.8681 9.2295 |  |  |
| Our DFT code | r2scan+rvv10 (spin) | 500 | Fr4Mn4Cl12 | 28.060 | 38 | −87529.08151 | 5.0049 8.4713 |  |  |
| Our DFT code | r2scan+rvv10 (spin) | 500 | Fr4Mn4Cl12 | 28.627 | 38 | −87529.08137 | 4.7801 8.2850 |  |  |
| Our DFT code | r2scan+rvv10 (spin) | 500 | Fr4Mn4Cl12 | 29.205 | 38 | −87529.05375 | 4.5617 8.1034 |  |  |
| Our DFT code | hse06 (spin) | 500 | Fr4Mn4Cl12 | 28.060 | 7 | −87457.29984 | 4.0442 9.4285 |  |  |
| Our DFT code | hse06 (spin) | 500 | Fr4Mn4Cl12 | 28.627 | 7 | −87457.40450 | 3.8236 9.2460 |  |  |
| Our DFT code | hse06 (spin) | 500 | Fr4Mn4Cl12 | 29.205 | 7 | −87457.48202 | 3.6117 9.0359 |  |  |
